# Phonons of Ba2Zn in DFT: BaTi12Zn4

Calculated with VASP (r²SCAN+rVV10) and phonopy.

## The displacements

| Run | Atom | Displacement (Å) | Energy above the undisplaced cell (meV) | Restoring force over displacement (eV/Å²) | Electronic steps |
| --- | --- | --- | --- | --- | --- |
| 1 | Ba 1 | −0.0107 −0.0107 −0.0131 | 0.88 | 2.199 | 11 |
| 2 | Zn 19 | −0.0107 −0.0107 −0.0131 | 0.36 | 1.802 | 12 |
| 3 | Ba 1 | 0.0107 0.0107 0.0131 | −0.01 | 2.170 | 11 |
| 4 | Zn 19 | 0.0107 0.0107 0.0131 | 0.36 | 1.797 | 11 |

## The run that the report quotes

```
DAV:   5    -0.572757348875E+03   -0.10314E-02   -0.12046E-02  5584   0.131E+00    0.116E-01
DAV:   6    -0.572758059899E+03   -0.71102E-03   -0.41030E-03  5256   0.684E-01    0.488E-02
DAV:   7    -0.572758257903E+03   -0.19800E-03   -0.11849E-03  5216   0.541E-01    0.264E-02
DAV:   8    -0.572758318516E+03   -0.60613E-04   -0.34743E-04  5336   0.237E-01    0.145E-02
DAV:   9    -0.572758316736E+03    0.17800E-05   -0.93350E-05  4056   0.793E-02    0.807E-03
DAV:  10    -0.572758316741E+03   -0.46457E-08   -0.21829E-05  4320   0.631E-02    0.387E-03
DAV:  11    -0.572758316775E+03   -0.33524E-07   -0.43340E-06  3432   0.468E-02
   1 F= -.57275832E+03 E0= -.57269242E+03  d E =-.131784E+00
```

```
  FREE ENERGIE OF THE ION-ELECTRON SYSTEM (eV)
  ---------------------------------------------------
  free  energy   TOTEN  =      -572.75831677 eV

  energy  without entropy=     -572.62653232  energy(sigma->0) =     -572.69242455
 POSITION                                       TOTAL-FORCE (eV/Angst)
 -----------------------------------------------------------------------------------
      0.00000     -0.00000      0.00000        -0.000176      0.000003     -0.000847
     -0.00000     -4.11111      0.00000        -0.000401     -0.000401      0.000995
      0.00000     -8.22223      0.00000        -0.000138      0.000234     -0.000234
      2.05556     -6.16667      7.55555         0.001400     -0.002655     -0.002949
     -4.11111     -4.11111     -0.00000         0.000234     -0.000138     -0.000234
     -4.11111     -8.22223      0.00000        -0.003065     -0.003065      0.000756
     -2.05556     -6.16667      7.55555        -0.007355     -0.007355     -0.006938
     -2.05556    -10.27778      7.55555         0.000003     -0.000176     -0.000847
     -8.22223     -8.22223     -0.00000        -0.002655      0.001400     -0.002949
     -6.17736    -10.28847      1.87564         0.023986      0.023986      0.063335
      0.00000     -8.22223      9.44429         0.000111     -0.003890      0.034669
     -6.16667     -6.16667      1.88874         0.000039     -0.006678      0.036662
    -10.27778    -10.27778      1.88874        -0.003890      0.000111      0.034669
     -4.11111     -8.22223      9.44429         0.000445      0.000445      0.036190
     -4.11111    -12.33334      9.44429        -0.000563      0.000344      0.035575
     -2.05556    -10.27778      1.88874        -0.006678      0.000039      0.036662
     -2.05556     -2.05556      1.88874         0.000344     -0.000563      0.035575
     -2.05556     -6.16667      1.88874         0.001390      0.001390      0.035027
     -2.05556     -2.05556     -1.88874         0.001561     -0.000601     -0.037165
     -2.05556     -6.16667     -1.88874        -0.000563     -0.000563     -0.035578
     -2.05556    -10.27778     -1.88874        -0.000781      0.000193     -0.035528
     -0.00000     -8.22223      5.66682         0.000179     -0.000035     -0.034968
     -6.16667     -6.16667     -1.88874         0.000193     -0.000781     -0.035528
     -6.16667    -10.27779     -1.88874        -0.000314     -0.000314     -0.045574
     -4.11111     -8.22223      5.66682        -0.002669     -0.002669     -0.038644
     -4.11111    -12.33334      5.66682        -0.000601      0.001561     -0.037165
    -10.27778    -10.27778     -1.88874        -0.000035      0.000179     -0.034968
 -----------------------------------------------------------------------------------
    total drift:                               -0.000004     -0.000004      0.000121
```

## Frequencies at the wave vectors that the supercell holds, in THz

(−0.333, 0.000, 0.333): 1.08 1.21 1.44 1.63 2.02 2.28 2.80 2.84 2.96

(−0.333, −0.333, 0.000): 1.42 1.44 1.79 1.88 2.41 2.49 2.56 2.75 3.03
